# Excerpts of the DFT runs: Sn2B2OF8

Calculated with VASP (r²SCAN+rVV10).

The nominal charges in Sn2B2OF8 are Sn +2, B +3, O -2 and F -1.

VASP, the last line of OSZICAR for every state that had DFT:
polymorph S1, state S1, 13 atoms: 1 F= -.12717518E+03 E0= -.12717518E+03  d E =-.628775E-11
    E0 / atoms = -127.17518 / 13 = -9.78271 eV
polymorph S4, state S4, 26 atoms: 1 F= -.25434925E+03 E0= -.25434925E+03  d E =-.558468E-25
    E0 / atoms = -254.34925 / 26 = -9.78266 eV
polymorph S4, state S8, 26 atoms: 1 F= -.25434810E+03 E0= -.25434810E+03  d E =-.189652E-22
    E0 / atoms = -254.34810 / 26 = -9.78262 eV
polymorph S5, state S5, 26 atoms: 1 F= -.25434742E+03 E0= -.25434742E+03  d E =-.399572E-23
    E0 / atoms = -254.34742 / 26 = -9.78259 eV
polymorph S5, state S7, 26 atoms: 1 F= -.25434752E+03 E0= -.25434752E+03  d E =-.215618E-17
    E0 / atoms = -254.34752 / 26 = -9.78260 eV
polymorph S6, state S6, 13 atoms: 1 F= -.12717352E+03 E0= -.12717352E+03  d E =-.170294E-21
    E0 / atoms = -127.17352 / 13 = -9.78258 eV
polymorph S2, state S2, 26 atoms: 1 F= -.25427173E+03 E0= -.25427173E+03  d E =-.912292E-21
    E0 / atoms = -254.27173 / 26 = -9.77968 eV
polymorph F1, state S3, 26 atoms: 1 F= -.25424655E+03 E0= -.25424655E+03  d E =-.454879E-33
    E0 / atoms = -254.24655 / 26 = -9.77871 eV
polymorph S9, state S9, 52 atoms: 1 F= -.50848019E+03 E0= -.50848019E+03  d E =-.512590E-28
    E0 / atoms = -508.48019 / 52 = -9.77847 eV
polymorph S11, state S11, 52 atoms: 1 F= -.50847418E+03 E0= -.50847418E+03  d E =-.170670E-31
    E0 / atoms = -508.47418 / 52 = -9.77835 eV
polymorph S23, state S23, 26 atoms: 1 F= -.25415593E+03 E0= -.25415593E+03  d E =-.584778E-32
    E0 / atoms = -254.15593 / 26 = -9.77523 eV
polymorph S42, state S42, 26 atoms: 1 F= -.25407881E+03 E0= -.25407881E+03  d E =-.716776E-16
    E0 / atoms = -254.07881 / 26 = -9.77226 eV
polymorph S70, state S70, 26 atoms: 1 F= -.25405005E+03 E0= -.25405005E+03  d E =-.376840E-12
    E0 / atoms = -254.05005 / 26 = -9.77116 eV
polymorph S76, state S76, 39 atoms: 1 F= -.38103188E+03 E0= -.38103188E+03  d E =-.706296E-20
    E0 / atoms = -381.03188 / 39 = -9.77005 eV
polymorph S93, state S93, 26 atoms: 1 F= -.25400244E+03 E0= -.25400244E+03  d E =-.313189E-21
    E0 / atoms = -254.00244 / 26 = -9.76932 eV
polymorph S131, state S131, 26 atoms: 1 F= -.25398382E+03 E0= -.25398382E+03  d E =-.297343E-21
    E0 / atoms = -253.98382 / 26 = -9.76861 eV
polymorph S108, state S108, 26 atoms: 1 F= -.25393846E+03 E0= -.25393846E+03  d E =-.159061E-21
    E0 / atoms = -253.93846 / 26 = -9.76686 eV
polymorph S278, state S278, 13 atoms: 1 F= -.12690442E+03 E0= -.12690442E+03  d E =-.142930E-14
    E0 / atoms = -126.90442 / 13 = -9.76188 eV
polymorph S195, state S195, 26 atoms: 1 F= -.25378871E+03 E0= -.25378871E+03  d E =-.662425E-30
    E0 / atoms = -253.78871 / 26 = -9.76110 eV
polymorph S278, state S280, 26 atoms: 1 F= -.25374751E+03 E0= -.25374751E+03  d E =-.271280E-13
    E0 / atoms = -253.74751 / 26 = -9.75952 eV
polymorph S287, state S286, 13 atoms: 1 F= -.12685420E+03 E0= -.12685420E+03  d E =-.311659E-22
    E0 / atoms = -126.85420 / 13 = -9.75802 eV
polymorph S287, state S287, 13 atoms: 1 F= -.12684836E+03 E0= -.12684836E+03  d E =-.182822E-22
    E0 / atoms = -126.84836 / 13 = -9.75757 eV
polymorph S610, state S610, 26 atoms: 1 F= -.25351633E+03 E0= -.25351633E+03  d E =-.463743E-15
    E0 / atoms = -253.51633 / 26 = -9.75063 eV
polymorph S1022, state S1022, 26 atoms: 1 F= -.25336235E+03 E0= -.25336235E+03  d E =-.211443E-30
    E0 / atoms = -253.36235 / 26 = -9.74471 eV
polymorph S1154, state S1154, 13 atoms: 1 F= -.12664556E+03 E0= -.12664556E+03  d E =-.106868E-29
    E0 / atoms = -126.64556 / 13 = -9.74197 eV
polymorph F1, state F1-SQS, 52 atoms: 1 F= -.50396788E+03 E0= -.50396788E+03  d E =-.710469E-13
    E0 / atoms = -503.96788 / 52 = -9.69169 eV

VASP's OSZICAR for state S8:
       N       E                     dE             d eps       ncg     rms          rms(c)
DAV:   1    -0.254326938318E+03   -0.25433E+03   -0.43491E+00 15980   0.215E+01    0.195E+00
DAV:   2    -0.254318277605E+03    0.86607E-02   -0.54376E-01 17270   0.652E+00    0.108E+00
DAV:   3    -0.254339445351E+03   -0.21168E-01   -0.10475E-01 17230   0.221E+00    0.659E-01
DAV:   4    -0.254348648399E+03   -0.92030E-02   -0.28038E-02 17360   0.147E+00    0.287E-01
DAV:   5    -0.254348007633E+03    0.64077E-03   -0.53574E-03 17080   0.850E-01    0.811E-02
DAV:   6    -0.254348106858E+03   -0.99225E-04   -0.11063E-03 17210   0.238E-01    0.539E-02
DAV:   7    -0.254348123353E+03   -0.16496E-04   -0.31095E-04 14790   0.111E-01    0.160E-02
DAV:   8    -0.254348101312E+03    0.22041E-04   -0.14269E-04 13620   0.531E-02    0.610E-03
DAV:   9    -0.254348099925E+03    0.13879E-05   -0.10992E-05  9270   0.350E-02
   1 F= -.25434810E+03 E0= -.25434810E+03  d E =-.785766E-21

VASP's OUTCAR for state S8, positions and forces, with the atoms in the order B B B B O O F F F F F F F F F F F F F F F F Sn Sn Sn Sn:
 POSITION                                       TOTAL-FORCE (eV/Angst)
 -----------------------------------------------------------------------------------
      3.35417      0.78626      6.72067        -0.004238     -0.005134      0.005038
      3.88111      2.63946     10.57418        -0.003712     -0.007422     -0.004011
      3.89153      3.85050      1.01089        -0.007472     -0.004464     -0.003099
      4.46608      5.70009      4.85567        -0.003700      0.001274     -0.000607
      5.16748      5.84838      6.12123         0.000938      0.008844     -0.001394
      3.47990      2.61264      0.39899         0.016410      0.004855      0.025837
      4.78772      2.54901      9.49399         0.008041      0.011730     -0.020791
      2.51475      1.15215      7.82389        -0.003492     -0.007740     -0.004552
      5.48141      5.13840      8.83581        -0.017037      0.007805      0.000408
      3.28617      4.44672      7.72400         0.009494     -0.009086     -0.002029
      3.16991      1.41874     10.64046        -0.002788     -0.002180      0.001490
      3.36620      1.85292      5.83089         0.002460      0.002451     -0.005066
      4.65482      0.63040      7.25939         0.005730     -0.003703      0.002195
      2.99664      3.70268     10.33488        -0.015513      0.002715      0.001417
      5.36213      5.64093      3.76317        -0.006810      0.007680     -0.001482
      3.08200      4.21666      2.10595         0.000255     -0.008741     -0.013784
      3.92376      1.88155      3.09191         0.010587      0.004849      0.001508
      1.64935      1.18462      2.01731         0.002323     -0.001602     -0.000709
      3.78948      4.46434      4.91675         0.002433      0.006731      0.000428
      3.93358      4.91882      0.11572         0.003167      0.000232      0.001230
      5.21526      3.67648      1.53933         0.005140      0.002268      0.009119
      1.31074      0.44061      4.63230         0.007485     -0.011113      0.012324
      5.34966      3.83383      7.15037        -0.012531      0.000975     -0.001577
      3.40410      5.96775      9.27013         0.019290      0.001714      0.001770
      3.65428      0.58574      1.40451         0.000344      0.000974     -0.003624
      1.44535      2.68767      3.55079        -0.016800     -0.003911     -0.000040
 -----------------------------------------------------------------------------------
    total drift:                                0.002265      0.007552      0.016770
